# Tests for magnetic moments: Ti2Si3Se9O

The nominal charges in Ti2Si3Se9O are Ti +4, Si +4, Se -2 and O -2.

Our DFT code, spin-polarised r²SCAN, polymorph F2-5, seeded moments: parallel (some lines and columns)
Crystal: 60 atoms, lattice volume = 1447.432 Å³
Starting moments: Σ|m| = 60 μB on 60 of 60 sites
SCF iter   1: F=-226809.913753 eV  dr2=4.73e2  M=15.761 μB ∫|m|=16.540 μB
SCF iter   2: F=-227215.473558 eV  dr2=4.43e1  M=0.586 μB ∫|m|=4.493 μB
SCF iter  13: F=-227239.660719 eV  dr2=6.70e-3  M=0.228 μB ∫|m|=0.803 μB
SCF iter  24: F=-227239.667479 eV  dr2=1.34e-8  M=0.236 μB ∫|m|=0.359 μB
SCF converged after 24 iterations
Magnetization: 0.2365 μB (372.1182 up, 371.8818 down)
Absolute magnetization: 0.3545 μB (∫|ρ↑−ρ↓|, with the PAW one-centre terms)
E sigma→0 (E₀):  -227239.662711 eV

Our DFT code, spin-polarised r²SCAN, polymorph F2-5, seeded moments: opposed 1 (some lines and columns)
Crystal: 60 atoms, lattice volume = 1447.432 Å³
Starting moments: Σ|m| = 60 μB on 60 of 60 sites
SCF iter   1: F=-226850.891501 eV  dr2=4.31e2  M=2.817 μB ∫|m|=19.502 μB
SCF iter   2: F=-227218.155456 eV  dr2=3.97e1  M=-0.299 μB ∫|m|=8.665 μB
SCF iter  13: F=-227239.665722 eV  dr2=2.89e-3  M=0.219 μB ∫|m|=0.465 μB
SCF iter  24: F=-227239.667479 eV  dr2=1.99e-7  M=0.236 μB ∫|m|=0.360 μB
SCF converged after 24 iterations
Magnetization: 0.2365 μB (372.1182 up, 371.8818 down)
Absolute magnetization: 0.3549 μB (∫|ρ↑−ρ↓|, with the PAW one-centre terms)
E sigma→0 (E₀):  -227239.662711 eV

Our DFT code, spin-polarised r²SCAN, polymorph F2-5, seeded moments: opposed 2 (some lines and columns)
Crystal: 60 atoms, lattice volume = 1447.432 Å³
Starting moments: Σ|m| = 60 μB on 60 of 60 sites
SCF iter   1: F=-226859.104161 eV  dr2=4.22e2  M=-3.710 μB ∫|m|=18.111 μB
SCF iter   2: F=-227218.301276 eV  dr2=3.97e1  M=-0.533 μB ∫|m|=7.475 μB
SCF iter  14: F=-227239.665208 eV  dr2=2.58e-3  M=-0.149 μB ∫|m|=0.391 μB
SCF iter  27: F=-227239.667463 eV  dr2=1.16e-8  M=-0.146 μB ∫|m|=0.357 μB
SCF converged after 27 iterations
Magnetization: -0.1464 μB (371.9268 up, 372.0732 down)
Absolute magnetization: 0.3529 μB (∫|ρ↑−ρ↓|, with the PAW one-centre terms)
E sigma→0 (E₀):  -227239.662674 eV

Fixed total moments in r²SCAN, polymorph F2-5. The parallel start kept small moments, so its end isn't the state with M = 0
M (μB a cell)  E (eV)         above that end (meV a cell)
1.5            -227239.40152  261.19
3.0            -227238.7699   892.82
6.0            -227237.00919  2653.53
12.0           -227232.65055  7012.16
24.0           -227219.57676  20085.95

Our DFT code, spin-polarised r²SCAN, polymorph F2 (state F2-1), seeded moments: parallel (some lines and columns)
Crystal: 60 atoms, lattice volume = 1441.063 Å³
Starting moments: Σ|m| = 60 μB on 60 of 60 sites
SCF iter   1: F=-226805.428055 eV  dr2=4.76e2  M=14.588 μB ∫|m|=15.344 μB
SCF iter   2: F=-227217.751252 eV  dr2=4.15e1  M=0.326 μB ∫|m|=4.388 μB
SCF iter  16: F=-227239.764821 eV  dr2=5.08e-5  M=0.056 μB ∫|m|=0.137 μB
SCF iter  31: F=-227239.764892 eV  dr2=1.57e-9  M=0.034 μB ∫|m|=0.054 μB
SCF converged after 31 iterations
Magnetization: 0.0335 μB (372.0168 up, 371.9832 down)
Absolute magnetization: 0.0534 μB (∫|ρ↑−ρ↓|, with the PAW one-centre terms)
E sigma→0 (E₀):  -227239.762482 eV

Our DFT code, spin-polarised r²SCAN, polymorph F2 (state F2-1), seeded moments: opposed 1 (some lines and columns)
Crystal: 60 atoms, lattice volume = 1441.063 Å³
Starting moments: Σ|m| = 60 μB on 60 of 60 sites
SCF iter   1: F=-226874.986702 eV  dr2=4.06e2  M=0.638 μB ∫|m|=17.801 μB
SCF iter   2: F=-227220.370880 eV  dr2=3.70e1  M=-0.000 μB ∫|m|=8.032 μB
SCF iter  16: F=-227239.764764 eV  dr2=1.17e-4  M=0.011 μB ∫|m|=0.118 μB
SCF iter  30: F=-227239.764892 eV  dr2=6.15e-10  M=0.027 μB ∫|m|=0.054 μB
SCF converged after 30 iterations
Magnetization: 0.0272 μB (372.0136 up, 371.9864 down)
Absolute magnetization: 0.0537 μB (∫|ρ↑−ρ↓|, with the PAW one-centre terms)
E sigma→0 (E₀):  -227239.762482 eV

Our DFT code, spin-polarised r²SCAN, polymorph F2 (state F2-1), seeded moments: opposed 2 (some lines and columns)
Crystal: 60 atoms, lattice volume = 1441.063 Å³
Starting moments: Σ|m| = 60 μB on 60 of 60 sites
SCF iter   1: F=-226872.980289 eV  dr2=4.08e2  M=2.367 μB ∫|m|=17.557 μB
SCF iter   2: F=-227220.258139 eV  dr2=3.73e1  M=0.088 μB ∫|m|=7.401 μB
SCF iter  16: F=-227239.764735 eV  dr2=1.80e-4  M=0.042 μB ∫|m|=0.078 μB
SCF iter  31: F=-227239.764892 eV  dr2=4.44e-9  M=0.033 μB ∫|m|=0.052 μB
SCF converged after 31 iterations
Magnetization: 0.0326 μB (372.0163 up, 371.9837 down)
Absolute magnetization: 0.0520 μB (∫|ρ↑−ρ↓|, with the PAW one-centre terms)
E sigma→0 (E₀):  -227239.762481 eV

Fixed total moments in r²SCAN, polymorph F2 (state F2-1)
M (μB a cell)  E (eV)         above M = 0 (meV a cell)
1.5            -227239.40735  355.13
3.0            -227238.71607  1046.41
6.0            -227236.85443  2908.05
12.0           -227232.41908  7343.40
24.0           -227219.41302  20349.47

Our DFT code, spin-polarised r²SCAN, polymorph F3 (state F3-1), seeded moments: parallel (some lines and columns)
Crystal: 15 atoms, lattice volume = 362.149 Å³
Starting moments: Σ|m| = 15 μB on 15 of 15 sites
SCF iter   1: F=-56685.128840 eV  dr2=1.36e2  M=3.973 μB ∫|m|=4.141 μB
SCF iter   2: F=-56802.499079 eV  dr2=1.29e1  M=0.000 μB ∫|m|=1.041 μB
SCF iter  12: F=-56809.894034 eV  dr2=5.35e-5  M=0.000 μB ∫|m|=0.069 μB
SCF iter  23: F=-56809.894211 eV  dr2=7.88e-11  M=-0.000 μB ∫|m|=0.000 μB
SCF converged after 23 iterations
Magnetization: -0.0000 μB (93.0000 up, 93.0000 down)
Absolute magnetization: 0.0000 μB (∫|ρ↑−ρ↓|, with the PAW one-centre terms)
E sigma→0 (E₀):  -56809.894211 eV

Our DFT code, spin-polarised r²SCAN, polymorph F3 (state F3-1), seeded moments: opposed 1 (some lines and columns)
Crystal: 15 atoms, lattice volume = 362.149 Å³
Starting moments: Σ|m| = 15 μB on 15 of 15 sites
SCF iter   1: F=-56704.202248 eV  dr2=1.17e2  M=1.799 μB ∫|m|=4.860 μB
SCF iter   2: F=-56804.135320 eV  dr2=1.05e1  M=0.000 μB ∫|m|=2.147 μB
SCF iter  13: F=-56809.894120 eV  dr2=1.69e-5  M=0.000 μB ∫|m|=0.048 μB
SCF iter  24: F=-56809.894211 eV  dr2=4.50e-11  M=0.000 μB ∫|m|=0.000 μB
SCF converged after 24 iterations
Magnetization: 0.0000 μB (93.0000 up, 93.0000 down)
Absolute magnetization: 0.0000 μB (∫|ρ↑−ρ↓|, with the PAW one-centre terms)
E sigma→0 (E₀):  -56809.894211 eV

Our DFT code, spin-polarised r²SCAN, polymorph F3 (state F3-1), seeded moments: opposed 2 (some lines and columns)
Crystal: 15 atoms, lattice volume = 362.149 Å³
Starting moments: Σ|m| = 15 μB on 15 of 15 sites
SCF iter   1: F=-56699.885094 eV  dr2=1.21e2  M=-0.115 μB ∫|m|=4.324 μB
SCF iter   2: F=-56803.781854 eV  dr2=1.10e1  M=0.000 μB ∫|m|=1.634 μB
SCF iter  12: F=-56809.894129 eV  dr2=3.16e-5  M=-0.000 μB ∫|m|=0.041 μB
SCF iter  23: F=-56809.894211 eV  dr2=6.68e-11  M=0.000 μB ∫|m|=0.000 μB
SCF converged after 23 iterations
Magnetization: 0.0000 μB (93.0000 up, 93.0000 down)
Absolute magnetization: 0.0000 μB (∫|ρ↑−ρ↓|, with the PAW one-centre terms)
E sigma→0 (E₀):  -56809.894211 eV

Our DFT code, spin-polarised r²SCAN, polymorph S11, seeded moments: parallel (some lines and columns)
Crystal: 45 atoms, lattice volume = 1081.005 Å³
Starting moments: Σ|m| = 45 μB on 45 of 45 sites
SCF iter   1: F=-170115.976964 eV  dr2=3.46e2  M=12.012 μB ∫|m|=12.572 μB
SCF iter   2: F=-170412.298011 eV  dr2=3.24e1  M=0.406 μB ∫|m|=3.276 μB
SCF iter  13: F=-170429.676439 eV  dr2=7.95e-5  M=0.000 μB ∫|m|=0.153 μB
SCF iter  25: F=-170429.676746 eV  dr2=1.98e-10  M=-0.000 μB ∫|m|=0.000 μB
SCF converged after 25 iterations
Magnetization: -0.0000 μB (279.0000 up, 279.0000 down)
Absolute magnetization: 0.0002 μB (∫|ρ↑−ρ↓|, with the PAW one-centre terms)
E sigma→0 (E₀):  -170429.676711 eV

Our DFT code, spin-polarised r²SCAN, polymorph S11, seeded moments: opposed 1 (some lines and columns)
Crystal: 45 atoms, lattice volume = 1081.005 Å³
Starting moments: Σ|m| = 45 μB on 45 of 45 sites
SCF iter   1: F=-170158.913128 eV  dr2=3.02e2  M=2.313 μB ∫|m|=14.173 μB
SCF iter   2: F=-170414.479829 eV  dr2=2.88e1  M=0.243 μB ∫|m|=6.424 μB
SCF iter  14: F=-170429.676602 eV  dr2=3.71e-5  M=0.000 μB ∫|m|=0.099 μB
SCF iter  26: F=-170429.676746 eV  dr2=7.70e-11  M=-0.000 μB ∫|m|=0.000 μB
SCF converged after 26 iterations
Magnetization: -0.0000 μB (279.0000 up, 279.0000 down)
Absolute magnetization: 0.0002 μB (∫|ρ↑−ρ↓|, with the PAW one-centre terms)
E sigma→0 (E₀):  -170429.676711 eV

Our DFT code, spin-polarised r²SCAN, polymorph S11, seeded moments: opposed 2 (some lines and columns)
Crystal: 45 atoms, lattice volume = 1081.005 Å³
Starting moments: Σ|m| = 45 μB on 45 of 45 sites
SCF iter   1: F=-170146.736613 eV  dr2=3.14e2  M=3.235 μB ∫|m|=13.863 μB
SCF iter   2: F=-170414.479739 eV  dr2=2.90e1  M=-0.005 μB ∫|m|=5.568 μB
SCF iter  13: F=-170429.676327 eV  dr2=7.67e-5  M=0.000 μB ∫|m|=0.163 μB
SCF iter  25: F=-170429.676746 eV  dr2=1.05e-10  M=-0.000 μB ∫|m|=0.000 μB
SCF converged after 25 iterations
Magnetization: -0.0000 μB (279.0000 up, 279.0000 down)
Absolute magnetization: 0.0002 μB (∫|ρ↑−ρ↓|, with the PAW one-centre terms)
E sigma→0 (E₀):  -170429.676711 eV

Our DFT code, spin-polarised r²SCAN, polymorph S13, seeded moments: parallel (some lines and columns)
Crystal: 45 atoms, lattice volume = 1086.745 Å³
Starting moments: Σ|m| = 45 μB on 45 of 45 sites
SCF iter   1: F=-170130.202714 eV  dr2=3.31e2  M=11.604 μB ∫|m|=12.172 μB
SCF iter   2: F=-170412.274069 eV  dr2=3.21e1  M=0.525 μB ∫|m|=3.402 μB
SCF iter  12: F=-170429.764589 eV  dr2=3.29e-3  M=0.095 μB ∫|m|=0.599 μB
SCF iter  23: F=-170429.768168 eV  dr2=6.24e-9  M=0.065 μB ∫|m|=0.100 μB
SCF converged after 23 iterations
Magnetization: 0.0652 μB (279.0326 up, 278.9674 down)
Absolute magnetization: 0.0987 μB (∫|ρ↑−ρ↓|, with the PAW one-centre terms)
E sigma→0 (E₀):  -170429.765861 eV

Our DFT code, spin-polarised r²SCAN, polymorph S13, seeded moments: opposed 1 (some lines and columns)
Crystal: 45 atoms, lattice volume = 1086.745 Å³
Starting moments: Σ|m| = 45 μB on 45 of 45 sites
SCF iter   1: F=-170167.230195 eV  dr2=2.93e2  M=-2.235 μB ∫|m|=14.423 μB
SCF iter   2: F=-170414.812658 eV  dr2=2.82e1  M=-0.035 μB ∫|m|=6.473 μB
SCF iter  13: F=-170429.766148 eV  dr2=9.48e-4  M=0.003 μB ∫|m|=0.336 μB
SCF iter  24: F=-170429.768178 eV  dr2=2.65e-9  M=0.009 μB ∫|m|=0.104 μB
SCF converged after 24 iterations
Magnetization: 0.0089 μB (279.0045 up, 278.9955 down)
Absolute magnetization: 0.1028 μB (∫|ρ↑−ρ↓|, with the PAW one-centre terms)
E sigma→0 (E₀):  -170429.765885 eV

Our DFT code, spin-polarised r²SCAN, polymorph S13, seeded moments: opposed 2 (some lines and columns)
Crystal: 45 atoms, lattice volume = 1086.745 Å³
Starting moments: Σ|m| = 45 μB on 45 of 45 sites
SCF iter   1: F=-170164.818074 eV  dr2=2.95e2  M=-0.946 μB ∫|m|=13.246 μB
SCF iter   2: F=-170414.447713 eV  dr2=2.87e1  M=-0.104 μB ∫|m|=5.594 μB
SCF iter  12: F=-170429.765331 eV  dr2=3.89e-3  M=-0.014 μB ∫|m|=0.319 μB
SCF iter  23: F=-170429.768178 eV  dr2=9.52e-9  M=-0.009 μB ∫|m|=0.104 μB
SCF converged after 23 iterations
Magnetization: -0.0088 μB (278.9956 up, 279.0044 down)
Absolute magnetization: 0.1029 μB (∫|ρ↑−ρ↓|, with the PAW one-centre terms)
E sigma→0 (E₀):  -170429.765886 eV

Fixed total moments in r²SCAN, polymorph S13
M (μB a cell)  E (eV)         above M = 0 (meV a cell)
1.12           -170429.541    224.86
2.25           -170429.04621  719.65
4.5            -170427.72364  2042.23
9.0            -170424.37096  5394.90
18.0           -170414.53987  15226.00

Our DFT code, spin-polarised r²SCAN, polymorph S2, seeded moments: parallel (some lines and columns)
Crystal: 45 atoms, lattice volume = 1079.071 Å³
Starting moments: Σ|m| = 45 μB on 45 of 45 sites
SCF iter   1: F=-170088.174525 eV  dr2=3.73e2  M=11.959 μB ∫|m|=12.550 μB
SCF iter   2: F=-170412.087966 eV  dr2=3.24e1  M=0.491 μB ∫|m|=3.428 μB
SCF iter  13: F=-170429.830492 eV  dr2=1.26e-4  M=0.000 μB ∫|m|=0.171 μB
SCF iter  25: F=-170429.830884 eV  dr2=4.12e-10  M=-0.000 μB ∫|m|=0.000 μB
SCF converged after 25 iterations
Magnetization: -0.0000 μB (279.0000 up, 279.0000 down)
Absolute magnetization: 0.0002 μB (∫|ρ↑−ρ↓|, with the PAW one-centre terms)
E sigma→0 (E₀):  -170429.830839 eV

Our DFT code, spin-polarised r²SCAN, polymorph S2, seeded moments: opposed 1 (some lines and columns)
Crystal: 45 atoms, lattice volume = 1079.071 Å³
Starting moments: Σ|m| = 45 μB on 45 of 45 sites
SCF iter   1: F=-170137.774111 eV  dr2=3.23e2  M=-1.474 μB ∫|m|=15.002 μB
SCF iter   2: F=-170414.428237 eV  dr2=2.87e1  M=-0.000 μB ∫|m|=6.740 μB
SCF iter  14: F=-170429.830676 eV  dr2=3.30e-5  M=-0.000 μB ∫|m|=0.111 μB
SCF iter  26: F=-170429.830884 eV  dr2=6.85e-11  M=-0.000 μB ∫|m|=0.000 μB
SCF converged after 26 iterations
Magnetization: -0.0000 μB (279.0000 up, 279.0000 down)
Absolute magnetization: 0.0002 μB (∫|ρ↑−ρ↓|, with the PAW one-centre terms)
E sigma→0 (E₀):  -170429.830839 eV

Our DFT code, spin-polarised r²SCAN, polymorph S2, seeded moments: opposed 2 (some lines and columns)
Crystal: 45 atoms, lattice volume = 1079.071 Å³
Starting moments: Σ|m| = 45 μB on 45 of 45 sites
SCF iter   1: F=-170118.936414 eV  dr2=3.42e2  M=-0.443 μB ∫|m|=13.803 μB
SCF iter   2: F=-170413.547149 eV  dr2=3.01e1  M=0.005 μB ∫|m|=5.291 μB
SCF iter  14: F=-170429.830676 eV  dr2=3.83e-5  M=0.000 μB ∫|m|=0.120 μB
SCF iter  26: F=-170429.830884 eV  dr2=1.05e-10  M=0.000 μB ∫|m|=0.000 μB
SCF converged after 26 iterations
Magnetization: 0.0000 μB (279.0000 up, 279.0000 down)
Absolute magnetization: 0.0002 μB (∫|ρ↑−ρ↓|, with the PAW one-centre terms)
E sigma→0 (E₀):  -170429.830839 eV

Our DFT code, spin-polarised r²SCAN, polymorph S20, seeded moments: parallel (some lines and columns)
Crystal: 45 atoms, lattice volume = 1087.467 Å³
Starting moments: Σ|m| = 45 μB on 45 of 45 sites
SCF iter   1: F=-170137.107314 eV  dr2=3.23e2  M=11.463 μB ∫|m|=12.052 μB
SCF iter   2: F=-170413.158690 eV  dr2=3.09e1  M=0.493 μB ∫|m|=3.480 μB
SCF iter  16: F=-170429.749157 eV  dr2=1.86e-5  M=0.026 μB ∫|m|=0.062 μB
SCF iter  30: F=-170429.749192 eV  dr2=3.51e-10  M=0.001 μB ∫|m|=0.002 μB
SCF converged after 30 iterations
Magnetization: 0.0010 μB (279.0005 up, 278.9995 down)
Absolute magnetization: 0.0019 μB (∫|ρ↑−ρ↓|, with the PAW one-centre terms)
E sigma→0 (E₀):  -170429.747526 eV

Our DFT code, spin-polarised r²SCAN, polymorph S20, seeded moments: opposed 1 (some lines and columns)
Crystal: 45 atoms, lattice volume = 1087.467 Å³
Starting moments: Σ|m| = 45 μB on 45 of 45 sites
SCF iter   1: F=-170187.965021 eV  dr2=2.71e2  M=-1.505 μB ∫|m|=14.416 μB
SCF iter   2: F=-170414.514759 eV  dr2=2.83e1  M=0.000 μB ∫|m|=6.424 μB
SCF iter  15: F=-170429.749128 eV  dr2=2.95e-5  M=-0.008 μB ∫|m|=0.062 μB
SCF iter  29: F=-170429.749192 eV  dr2=7.01e-9  M=-0.001 μB ∫|m|=0.001 μB
SCF converged after 29 iterations
Magnetization: -0.0007 μB (278.9997 up, 279.0003 down)
Absolute magnetization: 0.0012 μB (∫|ρ↑−ρ↓|, with the PAW one-centre terms)
E sigma→0 (E₀):  -170429.747525 eV

Our DFT code, spin-polarised r²SCAN, polymorph S20, seeded moments: opposed 2 (some lines and columns)
Crystal: 45 atoms, lattice volume = 1087.467 Å³
Starting moments: Σ|m| = 45 μB on 45 of 45 sites
SCF iter   1: F=-170180.760206 eV  dr2=2.78e2  M=4.498 μB ∫|m|=13.575 μB
SCF iter   2: F=-170415.584026 eV  dr2=2.71e1  M=0.218 μB ∫|m|=6.150 μB
SCF iter  16: F=-170429.749178 eV  dr2=1.09e-5  M=0.019 μB ∫|m|=0.036 μB
SCF iter  30: F=-170429.749192 eV  dr2=1.45e-9  M=0.001 μB ∫|m|=0.002 μB
SCF converged after 30 iterations
Magnetization: 0.0009 μB (279.0005 up, 278.9995 down)
Absolute magnetization: 0.0016 μB (∫|ρ↑−ρ↓|, with the PAW one-centre terms)
E sigma→0 (E₀):  -170429.747525 eV

Our DFT code, spin-polarised r²SCAN, polymorph S4, seeded moments: parallel (some lines and columns)
Crystal: 45 atoms, lattice volume = 1081.097 Å³
Starting moments: Σ|m| = 45 μB on 45 of 45 sites
SCF iter   1: F=-170132.971416 eV  dr2=3.28e2  M=10.870 μB ∫|m|=11.499 μB
SCF iter   2: F=-170414.191086 eV  dr2=3.00e1  M=0.144 μB ∫|m|=3.287 μB
SCF iter  12: F=-170429.845713 eV  dr2=3.35e-4  M=0.000 μB ∫|m|=0.133 μB
SCF iter  23: F=-170429.846029 eV  dr2=1.63e-9  M=-0.000 μB ∫|m|=0.000 μB
SCF converged after 23 iterations
Magnetization: -0.0000 μB (279.0000 up, 279.0000 down)
Absolute magnetization: 0.0001 μB (∫|ρ↑−ρ↓|, with the PAW one-centre terms)
E sigma→0 (E₀):  -170429.846029 eV

Our DFT code, spin-polarised r²SCAN, polymorph S4, seeded moments: opposed 1 (some lines and columns)
Crystal: 45 atoms, lattice volume = 1081.097 Å³
Starting moments: Σ|m| = 45 μB on 45 of 45 sites
SCF iter   1: F=-170154.294056 eV  dr2=3.06e2  M=-1.031 μB ∫|m|=13.862 μB
SCF iter   2: F=-170413.877611 eV  dr2=2.96e1  M=-0.000 μB ∫|m|=5.704 μB
SCF iter  13: F=-170429.845761 eV  dr2=6.00e-5  M=-0.000 μB ∫|m|=0.118 μB
SCF iter  24: F=-170429.846029 eV  dr2=2.71e-10  M=0.000 μB ∫|m|=0.000 μB
SCF converged after 24 iterations
Magnetization: 0.0000 μB (279.0000 up, 279.0000 down)
Absolute magnetization: 0.0001 μB (∫|ρ↑−ρ↓|, with the PAW one-centre terms)
E sigma→0 (E₀):  -170429.846029 eV

Our DFT code, spin-polarised r²SCAN, polymorph S4, seeded moments: opposed 2 (some lines and columns)
Crystal: 45 atoms, lattice volume = 1081.097 Å³
Starting moments: Σ|m| = 45 μB on 45 of 45 sites
SCF iter   1: F=-170163.152086 eV  dr2=2.97e2  M=-0.295 μB ∫|m|=13.225 μB
SCF iter   2: F=-170413.740356 eV  dr2=2.98e1  M=-0.000 μB ∫|m|=5.208 μB
SCF iter  13: F=-170429.845563 eV  dr2=7.66e-5  M=-0.000 μB ∫|m|=0.160 μB
SCF iter  25: F=-170429.846029 eV  dr2=1.63e-10  M=0.000 μB ∫|m|=0.000 μB
SCF converged after 25 iterations
Magnetization: 0.0000 μB (279.0000 up, 279.0000 down)
Absolute magnetization: 0.0001 μB (∫|ρ↑−ρ↓|, with the PAW one-centre terms)
E sigma→0 (E₀):  -170429.846029 eV

Our DFT code, spin-polarised r²SCAN, polymorph S7, seeded moments: parallel (some lines and columns)
Crystal: 30 atoms, lattice volume = 718.504 Å³
Starting moments: Σ|m| = 30 μB on 30 of 30 sites
SCF iter   1: F=-113386.702406 eV  dr2=2.55e2  M=8.610 μB ∫|m|=8.885 μB
SCF iter   2: F=-113606.853637 eV  dr2=2.33e1  M=0.000 μB ∫|m|=2.076 μB
SCF iter  13: F=-113619.797675 eV  dr2=2.17e-5  M=0.000 μB ∫|m|=0.085 μB
SCF iter  24: F=-113619.797814 eV  dr2=1.35e-10  M=0.000 μB ∫|m|=0.000 μB
SCF converged after 24 iterations
Magnetization: 0.0000 μB (186.0000 up, 186.0000 down)
Absolute magnetization: 0.0001 μB (∫|ρ↑−ρ↓|, with the PAW one-centre terms)
E sigma→0 (E₀):  -113619.797814 eV

Our DFT code, spin-polarised r²SCAN, polymorph S7, seeded moments: opposed 1 (some lines and columns)
Crystal: 30 atoms, lattice volume = 718.504 Å³
Starting moments: Σ|m| = 30 μB on 30 of 30 sites
SCF iter   1: F=-113428.191192 eV  dr2=2.12e2  M=-1.918 μB ∫|m|=9.550 μB
SCF iter   2: F=-113609.133472 eV  dr2=1.97e1  M=0.000 μB ∫|m|=4.248 μB
SCF iter  13: F=-113619.797656 eV  dr2=3.53e-5  M=-0.000 μB ∫|m|=0.080 μB
SCF iter  24: F=-113619.797814 eV  dr2=2.88e-10  M=0.000 μB ∫|m|=0.000 μB
SCF converged after 24 iterations
Magnetization: 0.0000 μB (186.0000 up, 186.0000 down)
Absolute magnetization: 0.0001 μB (∫|ρ↑−ρ↓|, with the PAW one-centre terms)
E sigma→0 (E₀):  -113619.797814 eV

Our DFT code, spin-polarised r²SCAN, polymorph S7, seeded moments: opposed 2 (some lines and columns)
Crystal: 30 atoms, lattice volume = 718.504 Å³
Starting moments: Σ|m| = 30 μB on 30 of 30 sites
SCF iter   1: F=-113417.410548 eV  dr2=2.23e2  M=-0.383 μB ∫|m|=9.178 μB
SCF iter   2: F=-113608.676215 eV  dr2=2.04e1  M=0.000 μB ∫|m|=3.570 μB
SCF iter  13: F=-113619.797637 eV  dr2=3.78e-5  M=-0.000 μB ∫|m|=0.077 μB
SCF iter  24: F=-113619.797814 eV  dr2=2.34e-10  M=0.000 μB ∫|m|=0.000 μB
SCF converged after 24 iterations
Magnetization: 0.0000 μB (186.0000 up, 186.0000 down)
Absolute magnetization: 0.0001 μB (∫|ρ↑−ρ↓|, with the PAW one-centre terms)
E sigma→0 (E₀):  -113619.797814 eV
